# Band alignment by G₀W₀ for Cl: BeXe5Cl12

Its self-consistent runs, the preliminary ones and those for corrections included. Energies and band edges depend on the cutoff and k-points, and different programs and functionals share no zero. A gap that is reported also takes in k-points off these meshes
| Program | Functional | Cutoff (eV) | Cell | Å³/atom | k-points | Energy (eV) | Band edges on its mesh (eV) | Pressure (GPa) | Largest force (eV/Å) |
| --- | --- | --- | --- | --- | --- | --- | --- | --- | --- |
| Our DFT code | r2scan+rvv10 | 500 | Cl4 | 25.581 | 26 | −4331.97243 | 1.2559 3.8652 | 0.145 | 0.0772 |
| Our DFT code | r2scan+rvv10 | 500 | Cl4 | 25.581 | 80 | −4331.97240 | 1.2559 3.8653 | 0.145 | 0.0772 |
| Our DFT code | r2scan+rvv10 | 500 | Cl4 | 25.581 | 26 | −4331.97243 | 1.2559 3.8652 |  |  |
| Our DFT code | r2scan+rvv10 | 500 | Cl20 | 42.692 | 6 | −21659.38509 | −2.2440 0.3641 | 0.002 | 0.0029 |
| Our DFT code | r2scan+rvv10 | 500 | Cl20 | 42.692 | 6 | −21659.38301 | −2.2438 0.3643 | −0.001 | 0.0049 |
| Our DFT code | r2scan+rvv10 | 500 | Cl4 | 25.581 | 42 | −4331.97238 | 1.2559 3.8653 | 0.145 | 0.0771 |
| Our DFT code | r2scan+rvv10 | 500 | Cl20 | 44.752 | 6 | −21659.31935 | −2.4379 0.1717 | −0.013 | 0.0126 |
| Our DFT code | r2scan+rvv10 | 500 | Cl20 | 44.752 | 8 | −21659.31892 | −2.4378 0.1718 | −0.015 | 0.0132 |
| Our DFT code | r2scan+rvv10 | 500 | Cl4 | 25.581 | 52 | −4331.97243 | 1.2559 3.8652 | 0.145 | 0.0773 |
| Our DFT code | r2scan+rvv10 | 500 | Cl28 | 51.452 | 4 | −30322.83786 | −3.1217 −0.4940 | −0.004 | 0.0109 |
| Our DFT code | r2scan+rvv10 | 500 | Cl28 | 51.452 | 4 | −30322.83779 | −3.1217 −0.4939 | −0.007 | 0.0136 |
| Our DFT code | r2scan+rvv10 | 500 | Cl4 | 25.581 | 59 | −4331.97243 | 1.2559 3.8652 | 0.145 | 0.0773 |
| Our DFT code | r2scan+rvv10 | 500 | Cl28 | 51.932 | 4 | −30322.77094 | −3.0812 −0.4568 | −0.045 | 0.0165 |
| Our DFT code | r2scan+rvv10 | 500 | Cl28 | 51.932 | 6 | −30322.77098 | −3.0810 −0.4566 | −0.047 | 0.0175 |
| Our DFT code | r2scan+rvv10 | 500 | Cl4 | 25.581 | 34 | −4331.97242 | 1.2559 3.8653 | 0.145 | 0.0772 |
| Our DFT code | r2scan+rvv10 | 500 | Cl28 | 37.803 | 6 | −30323.32636 | −1.5647 1.0366 | 0.016 | 0.0737 |
| Our DFT code | r2scan+rvv10 | 500 | Cl28 | 37.803 | 6 | −30323.32558 | −1.5647 1.0367 | 0.013 | 0.0759 |
| Our DFT code | r2scan+rvv10 | 500 | Cl4 | 25.581 | 21 | −4331.97493 | 1.2555 3.8648 | 0.130 | 0.0857 |
| VASP | r2scan+rvv10 | 600 | Cl4 | 25.581 | 26 | −23.72261 |  | 0.142 | 0.0106 |

Further known sources of error: the limited number of empty bands; a numerical error that none of the above covers.
